# A search for the easiest hydrolysis for S1: CeV3SbF20

Its self-consistent runs, the preliminary ones and those for corrections included. Energies and band edges depend on the cutoff and k-points, and different programs and functionals share no zero
| Program | Functional | Cutoff (eV) | Cell | Å³/atom | k-points | Energy (eV) | Pressure (GPa) | Largest force (eV/Å) |
| --- | --- | --- | --- | --- | --- | --- | --- | --- |
| VASP | r2scan+rvv10 (spin) | 500 | Sb1F5 | 14.772 | 11 | −53.83589 |  | 0.1006 |
| VASP | r2scan+rvv10 | 600 | Sb1F5 | 13.246 | 9 | −53.86921 | −0.037 | 0.0068 |
| VASP | r2scan+rvv10 | 600 | Sb1F5 | 13.246 | 42 | −53.87094 | 0.016 | 0.0086 |
| VASP | r2scan+rvv10 (spin) | 500 | Sb16F64 | 15.546 | 4 | −784.14560 |  | 0.1457 |
| VASP | r2scan+rvv10 | 600 | Sb16F64 | 15.085 | 3 | −783.97351 | 0.046 | 0.0108 |
| VASP | r2scan+rvv10 | 600 | Sb16F64 | 15.085 | 9 | −783.97576 | 0.038 | 0.0107 |
| VASP | r2scan+rvv10 (spin) | 500 | V2F8 | 12.833 | 16 | −85.36349 |  | 0.4376 |
| VASP | r2scan+rvv10 (spin) | 600 | V2F8 | 11.939 | 10 | −85.44828 | 0.031 | 0.0085 |
| VASP | r2scan+rvv10 | 500 | V2F8 | 11.939 | 16 | −84.23729 |  | 0.2111 |
| VASP | r2scan+rvv10 (spin) | 500 | V2F8 | 11.939 | 16 | −85.43526 |  | 0.0110 |
| VASP | r2scan+rvv10 (spin) | 500 | V2F8 | 11.939 | 16 | −85.44692 |  | 0.0308 |
| VASP | r2scan+rvv10 (spin) | 500 | V4F16 | 11.939 | 8 | −170.87920 |  | 0.0230 |
| VASP | r2scan+rvv10 (spin) | 500 | V2F8 | 11.939 | 16 | −85.42978 |  | 0.0276 |
| VASP | r2scan+rvv10 (spin) | 500 | V4F16 | 11.939 | 8 | −170.90248 |  | 0.0382 |
| VASP | r2scan+rvv10 (spin) | 500 | V4F16 | 11.939 | 10 | −170.87105 |  | 0.0351 |
| VASP | r2scan+rvv10 (spin) | 500 | V2F8 | 11.939 | 16 | −85.43452 |  | 0.0120 |
| VASP | r2scan+rvv10 (spin) | 600 | V4F16 | 11.939 | 30 | −170.92324 | −0.018 | 0.0387 |
| VASP | r2scan+rvv10 | 600 | O1H2 | 650.000 | 1 | −15.06425 | −0.002 | 0.0013 |
| VASP | r2scan+rvv10 | 600 | O1H2 | 650.000 | 1 | −15.06426 | −0.002 | 0.0012 |
| VASP | r2scan+rvv10 | 600 | F1H1 | 975.000 | 1 | −9.02222 | 0.001 | 0.0007 |
| VASP | r2scan+rvv10 | 600 | F1H1 | 975.000 | 1 | −9.02222 | 0.001 | 0.0004 |
| VASP | r2scan+rvv10 (spin) | 500 | Sb1H7F12 | 10.900 | 10 | −120.78759 |  | 1.0289 |
| VASP | r2scan+rvv10 | 600 | Sb1H7F12 | 9.831 | 7 | −121.08914 | −0.052 | 0.0162 |
| VASP | r2scan+rvv10 | 600 | Sb1H7F12 | 9.831 | 33 | −121.09004 | −0.067 | 0.0171 |
| VASP | r2scan+rvv10 (spin) | 500 | V2F4O2 | 12.279 | 17 | −78.76924 |  | 0.4176 |
| VASP | r2scan+rvv10 (spin) | 600 | V2F4O2 | 11.636 | 17 | −78.82752 | −0.083 | 0.0098 |
| VASP | r2scan+rvv10 (spin) | 600 | V2F4O2 | 11.636 | 68 | −78.82805 | −0.031 | 0.0110 |
| VASP | r2scan+rvv10 | 500 | V2F4O2 | 11.636 | 33 | −77.73109 |  | 1.0394 |
| VASP | r2scan+rvv10 (spin) | 500 | V2F4O2 | 11.636 | 33 | −78.79802 |  | 0.0297 |
| VASP | r2scan+rvv10 (spin) | 500 | V2F4O2 | 11.636 | 33 | −78.64342 |  | 0.5583 |
| VASP | r2scan+rvv10 (spin) | 500 | V4F8O4 | 11.636 | 21 | −157.61358 |  | 0.0259 |
| VASP | r2scan+rvv10 (spin) | 500 | V2F4O2 | 11.636 | 36 | −78.79956 |  | 0.0296 |
| VASP | r2scan+rvv10 (spin) | 500 | V4F8O4 | 11.636 | 21 | −157.33127 |  | 0.5419 |
| VASP | r2scan+rvv10 (spin) | 500 | V4F8O4 | 11.636 | 31 | −157.45755 |  | 0.6735 |
| VASP | r2scan+rvv10 (spin) | 500 | V2F4O2 | 11.636 | 39 | −78.79847 |  | 0.0294 |
| VASP | r2scan+rvv10 (spin) | 500 | V4F8O4 | 11.636 | 31 | −157.43547 |  | 0.6848 |
| VASP | r2scan+rvv10 (spin) | 500 | V2F4O2 | 11.636 | 39 | −78.79781 |  | 0.0301 |
| VASP | r2scan+rvv10 (spin) | 600 | V4F8O4 | 11.682 | 16 | −157.52501 | 0.010 | 0.0198 |
| VASP | r2scan+rvv10 (spin) | 500 | V4O4F12 | 14.246 | 10 | −177.25609 |  | 1.1535 |
| VASP | r2scan+rvv10 | 600 | V4O4F12 | 12.803 | 7 | −177.52386 | 0.132 | 0.0294 |
| VASP | r2scan+rvv10 | 600 | V4O4F12 | 12.884 | 7 | −177.52424 | −0.067 | 0.0127 |
| VASP | r2scan+rvv10 | 600 | V4O4F12 | 12.884 | 32 | −177.52439 | −0.066 | 0.0125 |
